# More states and competing phases in DFT: Sr6Eu3Mn2CoCl24

DFT here is VASP in r²SCAN+rVV10.

Sr6Mn2CoCl18, as DFT relaxed it:
P1; a 9.897, b 11.086, c 13.633, α 73.2, β 84.0, γ 68.8
Sr 0.167 0.313 0.941
Sr 0.310 0.946 0.300
Sr 0.356 0.720 0.036
Sr 0.501 0.353 0.391
Sr 0.834 0.979 0.278
Sr 0.979 0.615 0.630
Sr 0.020 0.386 0.369
Sr 0.165 0.020 0.723
Sr 0.501 0.649 0.606
Sr 0.645 0.280 0.964
Sr 0.691 0.052 0.701
Sr 0.831 0.686 0.061
Mn 0.333 0.333 0.167
Mn 0.000 0.000 0.001
Mn 0.667 0.667 0.833
Mn 0.334 0.334 0.666
Co 0.000 0.001 0.500
Co 0.667 0.667 0.334
Cl 0.318 0.205 0.351
Cl 0.602 0.877 0.374
Cl 0.066 0.780 0.964
Cl 0.059 0.419 0.138
Cl 0.900 0.684 0.265
Cl 0.464 0.217 0.838
Cl 0.349 0.461 0.983
Cl 0.203 0.451 0.493
Cl 0.607 0.247 0.197
Cl 0.360 0.133 0.110
Cl 0.305 0.533 0.224
Cl 0.760 0.984 0.073
Cl 0.985 0.874 0.678
Cl 0.268 0.552 0.703
Cl 0.730 0.457 0.294
Cl 0.733 0.084 0.470
Cl 0.574 0.349 0.594
Cl 0.130 0.884 0.173
Cl 0.015 0.126 0.321
Cl 0.870 0.115 0.828
Cl 0.267 0.916 0.529
Cl 0.033 0.806 0.444
Cl 0.969 0.195 0.555
Cl 0.434 0.649 0.403
Cl 0.650 0.539 0.017
Cl 0.933 0.219 0.037
Cl 0.401 0.115 0.628
Cl 0.394 0.753 0.804
Cl 0.239 0.016 0.928
Cl 0.796 0.553 0.502
Cl 0.683 0.795 0.649
Cl 0.538 0.780 0.166
Cl 0.940 0.582 0.862
Cl 0.694 0.468 0.775
Cl 0.640 0.866 0.891
Cl 0.094 0.317 0.737
Sr has 8 Cl at 2.90–3.19 Å; Mn has 6 Cl at 2.46–2.56 Å; Co has 6 Cl at 2.39–2.50 Å.

The relaxation of Sr6Mn2CoCl18 on the coarser k-mesh, printed by the script:
step   energy/eV  volume/Å³  force/(eV/Å)  pressure/GPa  cycles
   1  -664.45578   1334.754        0.0768           0.2      47
   2  -664.40621   1361.617        0.0831        -0.422      20
   3  -664.47449   1335.333         0.011         0.076      26

VASP's OSZICAR for Sr6Mn2CoCl18, on the final 3×3×2 k-mesh:
       N       E                     dE             d eps       ncg     rms          rms(c)
DAV:   1     0.766328967200E+04    0.76633E+04   -0.20960E+05 15432   0.186E+03
DAV:   2     0.887702013940E+03   -0.67756E+04   -0.64241E+04 18300   0.690E+02
DAV:   3    -0.547022623262E+03   -0.14347E+04   -0.13367E+04 23712   0.413E+02
DAV:   4    -0.800896508227E+03   -0.25387E+03   -0.24830E+03 24000   0.265E+02
DAV:   5    -0.839084375349E+03   -0.38188E+02   -0.37462E+02 23820   0.122E+02
DAV:   6    -0.845910294820E+03   -0.68259E+01   -0.66931E+01 23988   0.487E+01    0.506E+01
DAV:   7    -0.677176197447E+03    0.16873E+03   -0.24925E+02 22656   0.123E+02    0.619E+01
DAV:   8    -0.665420874967E+03    0.11755E+02   -0.37557E+01 23208   0.940E+01    0.206E+01
DAV:   9    -0.665624883675E+03   -0.20401E+00   -0.86942E+00 22392   0.170E+01    0.178E+01
DAV:  10    -0.664319731986E+03    0.13052E+01   -0.67032E+00 21972   0.173E+01    0.123E+01
DAV:  11    -0.664146264684E+03    0.17347E+00   -0.50455E+00 22176   0.147E+01    0.611E+00
DAV:  12    -0.664348147954E+03   -0.20188E+00   -0.81027E-01 22728   0.902E+00    0.380E+00
DAV:  13    -0.664373683483E+03   -0.25536E-01   -0.12204E-01 22608   0.396E+00    0.305E+00
DAV:  14    -0.664429378708E+03   -0.55695E-01   -0.28293E-01 21972   0.537E+00    0.155E+00
DAV:  15    -0.664442957095E+03   -0.13578E-01   -0.14205E-01 21984   0.461E+00    0.880E-01
DAV:  16    -0.664443434360E+03   -0.47727E-03   -0.16517E-02 23160   0.119E+00    0.781E-01
DAV:  17    -0.664447656683E+03   -0.42223E-02   -0.21622E-02 22524   0.117E+00    0.614E-01
DAV:  18    -0.664454957250E+03   -0.73006E-02   -0.13946E-01 21780   0.288E+00    0.492E-01
DAV:  19    -0.664458641208E+03   -0.36840E-02   -0.17576E-02 22308   0.795E-01    0.371E-01
DAV:  20    -0.664460487367E+03   -0.18462E-02   -0.80864E-03 22116   0.681E-01    0.313E-01
DAV:  21    -0.664462862499E+03   -0.23751E-02   -0.16600E-02 20688   0.790E-01    0.278E-01
DAV:  22    -0.664464601276E+03   -0.17388E-02   -0.13904E-02 17508   0.671E-01    0.229E-01
DAV:  23    -0.664466579220E+03   -0.19779E-02   -0.19875E-02 19200   0.734E-01    0.210E-01
DAV:  24    -0.664468816253E+03   -0.22370E-02   -0.36045E-02 19992   0.997E-01    0.191E-01
DAV:  25    -0.664470236343E+03   -0.14201E-02   -0.10157E-02 18492   0.519E-01    0.176E-01
DAV:  26    -0.664471921373E+03   -0.16850E-02   -0.29742E-02 18804   0.923E-01    0.167E-01
DAV:  27    -0.664473751664E+03   -0.18303E-02   -0.57588E-02 19608   0.124E+00    0.165E-01
DAV:  28    -0.664475275301E+03   -0.15236E-02   -0.14179E-02 18996   0.630E-01    0.156E-01
DAV:  29    -0.664476296955E+03   -0.10217E-02   -0.69220E-02 18948   0.138E+00    0.155E-01
DAV:  30    -0.664477535285E+03   -0.12383E-02   -0.72556E-03 19668   0.482E-01    0.106E-01
DAV:  31    -0.664477987826E+03   -0.45254E-03   -0.29556E-02 18204   0.888E-01    0.809E-02
DAV:  32    -0.664478544130E+03   -0.55630E-03   -0.64370E-03 17376   0.407E-01    0.654E-02
DAV:  33    -0.664478728029E+03   -0.18390E-03   -0.70466E-04 13284   0.160E-01    0.480E-02
DAV:  34    -0.664478818947E+03   -0.90918E-04   -0.58192E-03 14388   0.388E-01    0.394E-02
DAV:  35    -0.664478920494E+03   -0.10155E-03   -0.72065E-03 16980   0.436E-01    0.313E-02
DAV:  36    -0.664479025411E+03   -0.10492E-03   -0.70560E-04 12084   0.175E-01    0.241E-02
DAV:  37    -0.664479062517E+03   -0.37107E-04   -0.98155E-04 11400   0.183E-01    0.167E-02
DAV:  38    -0.664479071213E+03   -0.86956E-05   -0.15897E-04 11016   0.784E-02
   1 F= -.66447907E+03 E0= -.66447907E+03  d E =-.233585E-12  mag=    26.0002

Sr4CoCl10, as DFT relaxed it:
P-1; a 6.671, b 7.392, c 8.375, α 96.1, β 110.6, γ 90.4
Sr 2i 0.672 0.438 0.296
Sr 2i 0.112 0.919 0.280
Co 1d 0.500 0.000 0.000
Cl 2i 0.288 0.572 0.329
Cl 2i 0.168 0.825 0.941
Cl 2i 0.535 0.062 0.304
Cl 2i 0.069 0.245 0.494
Cl 2i 0.313 0.287 0.948
Sr has 7 or 8 Cl at 2.83–3.14 Å; Co has 6 Cl at 2.42–2.47 Å.

The relaxation of Sr4CoCl10 on the coarser k-mesh, printed by the script:
step   energy/eV  volume/Å³  force/(eV/Å)  pressure/GPa  cycles
   1  -187.54379    382.382        0.0552         0.286      30
   2   -187.5346    390.078        0.0633        -0.381      43
   3  -187.55011    383.952        0.0086          0.06      30

VASP's OSZICAR for Sr4CoCl10, on the final 4×3×3 k-mesh:
       N       E                     dE             d eps       ncg     rms          rms(c)
DAV:   1     0.106541961917E+04    0.10654E+04   -0.67399E+04 10156   0.182E+03
DAV:   2    -0.101034292303E+03   -0.11665E+04   -0.11072E+04 11260   0.528E+02
DAV:   3    -0.233030709276E+03   -0.13200E+03   -0.13080E+03 10656   0.199E+02
DAV:   4    -0.239630848750E+03   -0.66001E+01   -0.65460E+01 11152   0.395E+01
DAV:   5    -0.239845935231E+03   -0.21509E+00   -0.21193E+00  9216   0.539E+00
DAV:   6    -0.239871978424E+03   -0.26043E-01   -0.25814E-01 11500   0.234E+00    0.317E+01
DAV:   7    -0.188602843222E+03    0.51269E+02   -0.92209E+01 10656   0.130E+02    0.152E+01
DAV:   8    -0.188123960838E+03    0.47888E+00   -0.86319E+00 11248   0.648E+01    0.124E+01
DAV:   9    -0.187917384392E+03    0.20658E+00   -0.72398E-01 10904   0.140E+01    0.107E+01
DAV:  10    -0.187381443471E+03    0.53594E+00   -0.32801E+00 10328   0.277E+01    0.502E+00
DAV:  11    -0.187462487874E+03   -0.81044E-01   -0.90225E-01 10696   0.557E+00    0.272E+00
DAV:  12    -0.187490876201E+03   -0.28388E-01   -0.47360E-02 10600   0.242E+00    0.252E+00
DAV:  13    -0.187532630386E+03   -0.41754E-01   -0.80401E-02  9896   0.325E+00    0.108E+00
DAV:  14    -0.187545188720E+03   -0.12558E-01   -0.32665E-02 10616   0.242E+00    0.638E-01
DAV:  15    -0.187547932261E+03   -0.27435E-02   -0.13366E-02 10592   0.282E+00    0.403E-01
DAV:  16    -0.187549999297E+03   -0.20670E-02   -0.18035E-02 10936   0.217E+00    0.270E-01
DAV:  17    -0.187550539877E+03   -0.54058E-03   -0.39141E-03 11064   0.118E+00    0.163E-01
DAV:  18    -0.187550818021E+03   -0.27814E-03   -0.12700E-03 11240   0.615E-01    0.972E-02
DAV:  19    -0.187551009854E+03   -0.19183E-03   -0.12357E-03 10456   0.548E-01    0.747E-02
DAV:  20    -0.187551082415E+03   -0.72562E-04   -0.21320E-04  9392   0.153E-01    0.561E-02
DAV:  21    -0.187551144868E+03   -0.62453E-04   -0.45223E-04  8488   0.260E-01    0.434E-02
DAV:  22    -0.187551206991E+03   -0.62123E-04   -0.85439E-04  9824   0.341E-01    0.387E-02
DAV:  23    -0.187551264851E+03   -0.57860E-04   -0.27451E-04  7676   0.186E-01    0.353E-02
DAV:  24    -0.187551301186E+03   -0.36335E-04   -0.16777E-04  6144   0.147E-01    0.349E-02
DAV:  25    -0.187551277908E+03    0.23278E-04   -0.53463E-05  5740   0.814E-02    0.342E-02
DAV:  26    -0.187551175754E+03    0.10215E-03   -0.69191E-04  8304   0.266E-01    0.349E-02
DAV:  27    -0.187551212302E+03   -0.36548E-04   -0.10905E-05  5124   0.364E-02    0.349E-02
DAV:  28    -0.187551166132E+03    0.46170E-04   -0.20743E-04  7200   0.170E-01    0.327E-02
DAV:  29    -0.187550690513E+03    0.47562E-03   -0.86336E-03 10488   0.936E-01    0.398E-02
DAV:  30    -0.187550811744E+03   -0.12123E-03   -0.12078E-03 10192   0.343E-01    0.360E-02
DAV:  31    -0.187550838686E+03   -0.26942E-04   -0.51618E-04  7464   0.224E-01    0.282E-02
DAV:  32    -0.187550715153E+03    0.12353E-03   -0.28168E-03  9888   0.515E-01    0.248E-02
DAV:  33    -0.187550762775E+03   -0.47622E-04   -0.51900E-04  7972   0.221E-01    0.191E-02
DAV:  34    -0.187550660752E+03    0.10202E-03   -0.30858E-03 10264   0.538E-01    0.197E-02
DAV:  35    -0.187550742447E+03   -0.81694E-04   -0.14923E-04  7348   0.122E-01    0.113E-02
DAV:  36    -0.187550690953E+03    0.51493E-04   -0.17734E-03  9400   0.415E-01    0.153E-02
DAV:  37    -0.187550730193E+03   -0.39240E-04   -0.19059E-04  6580   0.143E-01    0.107E-02
DAV:  38    -0.187550739083E+03   -0.88898E-05   -0.77058E-05  5404   0.984E-02    0.581E-03
DAV:  39    -0.187550735989E+03    0.30938E-05   -0.21551E-04  6208   0.143E-01    0.606E-03
DAV:  40    -0.187550737821E+03   -0.18320E-05   -0.18234E-04  5908   0.130E-01    0.468E-03
DAV:  41    -0.187550744734E+03   -0.69130E-05   -0.46989E-05  5244   0.570E-02    0.254E-03
DAV:  42    -0.187550746427E+03   -0.16934E-05   -0.35771E-06  3872   0.209E-02
   1 F= -.18755075E+03 E0= -.18755075E+03  d E =-.793618E-18  mag=     3.0000

Sr2MnCl6, as DFT relaxed it:
P21/c; a 6.443, b 7.555, c 11.116, α 90.0, β 123.9, γ 90.0
Sr 4e 0.784 0.109 0.245
Mn 2d 0.500 0.000 0.500
Cl 4e 0.360 0.530 0.744
Cl 4e 0.714 0.802 0.056
Cl 4e 0.117 0.833 0.444
Sr has 8 Cl at 2.90–3.18 Å; Mn has 6 Cl at 2.47–2.56 Å.

The relaxation of Sr2MnCl6 on the coarser k-mesh, printed by the script:
step   energy/eV  volume/Å³  force/(eV/Å)  pressure/GPa  cycles
   1  -224.06003    464.344        0.0201        -0.766      21
   2  -224.09694    455.114        0.0201        -0.216      17
   3  -224.10728    449.288        0.0102         0.121      16

VASP's OSZICAR for Sr2MnCl6, on the final 4×3×3 k-mesh:
       N       E                     dE             d eps       ncg     rms          rms(c)
DAV:   1     0.184468119246E+04    0.18447E+04   -0.76505E+04  7904   0.170E+03
DAV:   2    -0.126101045273E+02   -0.18573E+04   -0.17583E+04 10132   0.669E+02
DAV:   3    -0.270294784928E+03   -0.25768E+03   -0.25257E+03 10272   0.285E+02
DAV:   4    -0.282500567720E+03   -0.12206E+02   -0.12107E+02 10312   0.529E+01
DAV:   5    -0.283095838185E+03   -0.59527E+00   -0.59042E+00 10104   0.138E+01
DAV:   6    -0.283145454557E+03   -0.49616E-01   -0.49237E-01  9728   0.278E+00    0.235E+01
DAV:   7    -0.226398152944E+03    0.56747E+02   -0.31185E+01  9456   0.574E+01    0.986E+00
DAV:   8    -0.224795231560E+03    0.16029E+01   -0.49652E+00 10048   0.219E+01    0.121E+01
DAV:   9    -0.224547166052E+03    0.24807E+00   -0.59364E-01  9864   0.547E+00    0.103E+01
DAV:  10    -0.224081103191E+03    0.46606E+00   -0.10788E+00  9640   0.817E+00    0.546E+00
DAV:  11    -0.224057700608E+03    0.23403E-01   -0.93450E-01  9384   0.438E+00    0.259E+00
DAV:  12    -0.224077896496E+03   -0.20196E-01   -0.63723E-02  9888   0.203E+00    0.237E+00
DAV:  13    -0.224091683479E+03   -0.13787E-01   -0.12311E-02  9800   0.108E+00    0.181E+00
DAV:  14    -0.224104901629E+03   -0.13218E-01   -0.43692E-02  8624   0.326E+00    0.106E+00
DAV:  15    -0.224106928016E+03   -0.20264E-02   -0.41004E-03  9912   0.362E-01    0.468E-01
DAV:  16    -0.224107462645E+03   -0.53463E-03   -0.18885E-03  9136   0.593E-01    0.352E-01
DAV:  17    -0.224107505843E+03   -0.43198E-04   -0.50531E-04  9976   0.216E-01    0.501E-01
DAV:  18    -0.224107503319E+03    0.25242E-05   -0.16617E-04  8104   0.572E-02    0.228E-01
DAV:  19    -0.224107489373E+03    0.13946E-04   -0.19593E-04  8480   0.544E-02    0.310E-02
DAV:  20    -0.224107483323E+03    0.60496E-05   -0.69809E-06  4648   0.265E-02    0.128E-02
DAV:  21    -0.224107496948E+03   -0.13624E-04   -0.19505E-06  4264   0.282E-02    0.826E-03
DAV:  22    -0.224107498636E+03   -0.16883E-05   -0.16377E-06  4080   0.243E-02
   1 F= -.22410750E+03 E0= -.22410750E+03  d E =-.114299E-55  mag=    10.0000

Sr2CoCl6, as DFT relaxed it:
P21/c; a 6.362, b 7.488, c 11.021, α 90.0, β 123.9, γ 90.0
Sr 4e 0.215 0.109 0.255
Co 2b 0.500 0.500 0.500
Cl 4e 0.354 0.477 0.249
Cl 4e 0.127 0.335 0.448
Cl 4e 0.291 0.797 0.446
Sr has 8 Cl at 2.90–3.14 Å; Co has 6 Cl at 2.39–2.49 Å.

The relaxation of Sr2CoCl6 on the coarser k-mesh, printed by the script:
step   energy/eV  volume/Å³  force/(eV/Å)  pressure/GPa  cycles
   1  -216.26853    436.265        0.0785           0.1       5
   2  -216.25264    427.595        0.0706         0.825      22
   3   -216.2776    435.699        0.0115         0.089      19

VASP's OSZICAR for Sr2CoCl6, on the final 4×3×3 k-mesh:
       N       E                     dE             d eps       ncg     rms          rms(c)
DAV:   1     0.158628462622E+04    0.15863E+04   -0.85574E+04 11224   0.210E+03
DAV:   2    -0.230458849136E+02   -0.16093E+04   -0.15199E+04 10360   0.732E+02
DAV:   3    -0.265600299217E+03   -0.24255E+03   -0.24040E+03 11256   0.292E+02
DAV:   4    -0.279947947246E+03   -0.14348E+02   -0.14163E+02 10488   0.618E+01
DAV:   5    -0.280915918253E+03   -0.96797E+00   -0.94181E+00 10944   0.181E+01
DAV:   6    -0.281035256035E+03   -0.11934E+00   -0.11432E+00  9840   0.400E+00    0.365E+01
DAV:   7    -0.216277550475E+03    0.64758E+02   -0.16621E+02 10256   0.181E+02    0.155E+01
DAV:   8    -0.216671481105E+03   -0.39393E+00   -0.10142E+01 10888   0.657E+01    0.131E+01
DAV:   9    -0.216454960569E+03    0.21652E+00   -0.11732E+00 10576   0.190E+01    0.108E+01
DAV:  10    -0.216033941934E+03    0.42102E+00   -0.32570E+00  9928   0.273E+01    0.513E+00
DAV:  11    -0.216142405694E+03   -0.10846E+00   -0.89275E-01 10112   0.720E+00    0.292E+00
DAV:  12    -0.216166652076E+03   -0.24246E-01   -0.54511E-02 10752   0.216E+00    0.307E+00
DAV:  13    -0.216171332550E+03   -0.46805E-02   -0.81785E-03 10424   0.286E+00    0.262E+00
DAV:  14    -0.216242187288E+03   -0.70855E-01   -0.33507E-01 10120   0.871E+00    0.468E+00
DAV:  15    -0.216242312572E+03   -0.12528E-03   -0.49632E-02 10520   0.774E+00    0.266E+00
DAV:  16    -0.216242125549E+03    0.18702E-03   -0.52168E-03  9842   0.535E-01    0.286E+00
DAV:  17    -0.216242107110E+03    0.18439E-04   -0.34211E-04  9552   0.381E-01    0.264E+00
DAV:  18    -0.216248457887E+03   -0.63508E-02   -0.52303E-02  9976   0.494E+00    0.652E-01
DAV:  19    -0.216255069934E+03   -0.66120E-02   -0.68485E-02 10836   0.376E+00    0.127E+00
DAV:  20    -0.216257387200E+03   -0.23173E-02   -0.27751E-02 10296   0.402E+00    0.585E-01
DAV:  21    -0.216259149470E+03   -0.17623E-02   -0.60073E-03 10608   0.936E-01    0.317E-01
DAV:  22    -0.216259771761E+03   -0.62229E-03   -0.64021E-03 10248   0.117E+00    0.119E+00
DAV:  23    -0.216261086175E+03   -0.13144E-02   -0.37553E-03  9680   0.730E-01    0.120E+00
DAV:  24    -0.216262354827E+03   -0.12687E-02   -0.47225E-03  9128   0.801E-01    0.119E+00
DAV:  25    -0.216263576995E+03   -0.12222E-02   -0.52210E-03  9076   0.804E-01    0.109E+00
DAV:  26    -0.216265757085E+03   -0.21801E-02   -0.31521E-02  9928   0.184E+00    0.123E+00
DAV:  27    -0.216268344232E+03   -0.25871E-02   -0.46624E-02 10040   0.235E+00    0.115E+00
DAV:  28    -0.216270578742E+03   -0.22345E-02   -0.35765E-02 10138   0.210E+00    0.101E+00
DAV:  29    -0.216272473743E+03   -0.18950E-02   -0.69941E-02 10416   0.285E+00    0.724E-01
DAV:  30    -0.216274585273E+03   -0.21115E-02   -0.61523E-03 10160   0.790E-01    0.628E-01
DAV:  31    -0.216272008079E+03    0.25772E-02   -0.17599E-01 10184   0.476E+00    0.239E-01
DAV:  32    -0.216272751918E+03   -0.74384E-03   -0.12995E-01  9972   0.415E+00    0.190E-01
DAV:  33    -0.216276084819E+03   -0.33329E-02   -0.61444E-02  9460   0.262E+00    0.178E-01
DAV:  34    -0.216276841316E+03   -0.75650E-03   -0.96469E-03  9676   0.103E+00    0.120E-01
DAV:  35    -0.216276937035E+03   -0.95719E-04   -0.12820E-03  9206   0.433E-01    0.110E-01
DAV:  36    -0.216276944112E+03   -0.70766E-05   -0.29146E-02  9640   0.181E+00    0.116E-01
DAV:  37    -0.216277285271E+03   -0.34116E-03   -0.10738E-02  9996   0.112E+00    0.867E-02
DAV:  38    -0.216277677390E+03   -0.39212E-03   -0.69400E-04  8460   0.277E-01    0.565E-02
DAV:  39    -0.216277745216E+03   -0.67826E-04   -0.75189E-05  5988   0.144E-01    0.242E-02
DAV:  40    -0.216277753541E+03   -0.83246E-05   -0.10222E-04  4364   0.122E-01    0.256E-02
DAV:  41    -0.216277764223E+03   -0.10682E-04   -0.67642E-05  3884   0.115E-01    0.198E-02
DAV:  42    -0.216277767799E+03   -0.35761E-05   -0.39787E-05  3876   0.831E-02
   1 F= -.21627777E+03 E0= -.21627777E+03  d E =-.141985E-31  mag=     6.0000

Sr4MnCl10, as DFT relaxed it:
P-1; a 6.719, b 7.420, c 8.419, α 96.0, β 111.1, γ 90.2
Sr 2i 0.172 0.440 0.298
Sr 2i 0.614 0.917 0.281
Mn 1a 0.000 0.000 0.000
Cl 2i 0.433 0.756 0.506
Cl 2i 0.191 0.705 0.054
Cl 2i 0.660 0.822 0.940
Cl 2i 0.034 0.066 0.312
Cl 2i 0.213 0.429 0.670
Sr has 8 Cl at 2.83–3.38 Å; Mn has 6 Cl at 2.50–2.55 Å.

The relaxation of Sr4MnCl10 on the coarser k-mesh, printed by the script:
step   energy/eV  volume/Å³  force/(eV/Å)  pressure/GPa  cycles
   1  -191.56242    387.549        0.0453         0.336      24
   2  -191.55376    395.349        0.0423        -0.301      14
   3  -191.56713     389.18        0.0031         0.073      14

VASP's OSZICAR for Sr4MnCl10, on the final 4×3×3 k-mesh:
       N       E                     dE             d eps       ncg     rms          rms(c)
DAV:   1     0.104113360733E+04    0.10411E+04   -0.63387E+04  9224   0.159E+03
DAV:   2    -0.115735218172E+03   -0.11569E+04   -0.11041E+04 10972   0.478E+02
DAV:   3    -0.236493535946E+03   -0.12076E+03   -0.12000E+03 10744   0.165E+02
DAV:   4    -0.239976270609E+03   -0.34827E+01   -0.34647E+01 10096   0.245E+01
DAV:   5    -0.240192998685E+03   -0.21673E+00   -0.21617E+00  9744   0.524E+00
DAV:   6    -0.240206127687E+03   -0.13129E-01   -0.13105E-01 10896   0.162E+00    0.200E+01
DAV:   7    -0.193700256387E+03    0.46506E+02   -0.19176E+01 10328   0.404E+01    0.859E+00
DAV:   8    -0.192255742150E+03    0.14445E+01   -0.31117E+00 10640   0.158E+01    0.119E+01
DAV:   9    -0.191979301106E+03    0.27644E+00   -0.51116E-01 10264   0.458E+00    0.104E+01
DAV:  10    -0.191573709712E+03    0.40559E+00   -0.73409E-01 10392   0.643E+00    0.621E+00
DAV:  11    -0.191518003381E+03    0.55706E-01   -0.83134E-01 10024   0.451E+00    0.184E+00
DAV:  12    -0.191552843666E+03   -0.34840E-01   -0.11747E-01 10136   0.401E+00    0.163E+00
DAV:  13    -0.191564297888E+03   -0.11454E-01   -0.17038E-02  9560   0.700E-01    0.151E+00
DAV:  14    -0.191567071237E+03   -0.27733E-02   -0.87521E-03 10152   0.202E+00    0.879E-01
DAV:  15    -0.191567525809E+03   -0.45457E-03   -0.12812E-03  9880   0.343E-01    0.327E-01
DAV:  16    -0.191567587389E+03   -0.61580E-04   -0.83755E-04 10528   0.645E-01    0.118E-01
DAV:  17    -0.191567589010E+03   -0.16209E-05   -0.25274E-04  9220   0.987E-02    0.648E-02
DAV:  18    -0.191567560609E+03    0.28401E-04   -0.71055E-05 10088   0.838E-02    0.435E-02
DAV:  19    -0.191567512202E+03    0.48408E-04   -0.32404E-05  9412   0.562E-02    0.471E-02
DAV:  20    -0.191567519989E+03   -0.77869E-05   -0.31553E-06  5188   0.236E-02    0.132E-02
DAV:  21    -0.191567517562E+03    0.24266E-05   -0.33534E-06  5632   0.313E-02
   1 F= -.19156752E+03 E0= -.19156752E+03  d E =-.212158E-16  mag=     5.0000

Sr3CoCl8, as DFT relaxed it:
P4/nbm (origin choice 1); a 6.956, b 6.956, c 13.116, α 90.0, β 90.0, γ 90.0
Sr 4g 0.500 0.500 0.737
Sr 2c 0.500 0.000 0.000
Co 2d 0.500 0.000 0.500
Cl 8m 0.673 0.173 0.385
Cl 8m 0.740 0.240 0.867
Sr has 8 Cl at 2.93–3.10 Å; Co has 4 Cl at 2.28 Å.

The relaxation of Sr3CoCl8 on the coarser k-mesh, printed by the script:
step   energy/eV  volume/Å³  force/(eV/Å)  pressure/GPa  cycles
   1  -295.22676    630.119        0.1567         0.195      26
   2  -295.21746    642.805        0.1588        -0.597      14
   3  -295.24724    634.612        0.0235         0.071      18

VASP's OSZICAR for Sr3CoCl8, on the final 4×4×2 k-mesh:
       N       E                     dE             d eps       ncg     rms          rms(c)
DAV:   1     0.193744166926E+04    0.19374E+04   -0.10842E+05 12344   0.192E+03
DAV:   2    -0.487071199142E+02   -0.19861E+04   -0.18846E+04 11496   0.665E+02
DAV:   3    -0.365629598342E+03   -0.31692E+03   -0.31379E+03 12504   0.281E+02
DAV:   4    -0.383877757818E+03   -0.18248E+02   -0.17974E+02 11816   0.567E+01
DAV:   5    -0.385186874157E+03   -0.13091E+01   -0.12834E+01 12304   0.177E+01
DAV:   6    -0.385334413891E+03   -0.14754E+00   -0.14297E+00 11232   0.350E+00    0.453E+01
DAV:   7    -0.296446560181E+03    0.88888E+02   -0.16198E+02 11632   0.157E+02    0.247E+01
DAV:   8    -0.295853318582E+03    0.59324E+00   -0.23975E+01 12368   0.956E+01    0.158E+01
DAV:   9    -0.295677384592E+03    0.17593E+00   -0.22537E+00 12200   0.186E+01    0.131E+01
DAV:  10    -0.295052336662E+03    0.62505E+00   -0.37718E+00 10888   0.227E+01    0.754E+00
DAV:  11    -0.295114595988E+03   -0.62259E-01   -0.25372E+00 11176   0.783E+00    0.364E+00
DAV:  12    -0.295196095996E+03   -0.81500E-01   -0.18864E-01 11264   0.313E+00    0.358E+00
DAV:  13    -0.295185494542E+03    0.10601E-01   -0.21313E-02 11368   0.207E+00    0.333E+00
DAV:  14    -0.295191247639E+03   -0.57531E-02   -0.56981E-03 11416   0.770E-01    0.276E+00
DAV:  15    -0.295279385304E+03   -0.88138E-01   -0.13875E-01  9432   0.288E+00    0.398E+00
DAV:  16    -0.295278629120E+03    0.75618E-03   -0.95753E-03 11992   0.143E+00    0.294E+00
DAV:  17    -0.295278426080E+03    0.20304E-03   -0.46794E-04 10904   0.209E-01    0.258E+00
DAV:  18    -0.295278829990E+03   -0.40391E-03   -0.30186E-04 10240   0.120E-01    0.206E+00
DAV:  19    -0.295279915484E+03   -0.10855E-02   -0.57290E-03  9568   0.743E-01    0.244E-01
DAV:  20    -0.295279921324E+03   -0.58402E-05   -0.15617E-03 11640   0.562E-01    0.362E-01
DAV:  21    -0.295279986586E+03   -0.65262E-04   -0.12685E-04  9424   0.839E-02    0.404E-01
DAV:  22    -0.295279975048E+03    0.11538E-04   -0.11122E-04  8032   0.250E-01    0.120E-01
DAV:  23    -0.295279985350E+03   -0.10302E-04   -0.78519E-05  8032   0.966E-02    0.285E-02
DAV:  24    -0.295279986337E+03   -0.98666E-06   -0.39459E-06  4704   0.349E-02
   1 F= -.29527999E+03 E0= -.29527999E+03  d E =-.268983E-48  mag=     6.0000

SrCoCl4, as DFT relaxed it:
I41/a (origin choice 1); a 6.466, b 6.466, c 14.229, α 90.0, β 90.0, γ 90.0
Sr 4a 0.500 0.500 0.500
Co 4b 0.500 0.000 0.250
Cl 16f 0.658 0.257 0.332
Sr has 8 Cl at 2.96–3.04 Å; Co has 4 Cl at 2.27 Å.

The relaxation of SrCoCl4 on the coarser k-mesh, printed by the script:
step   energy/eV  volume/Å³  force/(eV/Å)  pressure/GPa  cycles
   1  -136.46259    298.023        0.1638        -0.215      21
   2  -136.44993    292.102        0.1643         0.625      18
   3  -136.47412    297.454        0.0177          0.14      14

VASP's OSZICAR for SrCoCl4, on the final 4×4×3 k-mesh:
       N       E                     dE             d eps       ncg     rms          rms(c)
DAV:   1     0.117290095487E+04    0.11729E+04   -0.61140E+04 11368   0.229E+03
DAV:   2    -0.114791574614E+02   -0.11844E+04   -0.11230E+04 10640   0.840E+02
DAV:   3    -0.175070126987E+03   -0.16359E+03   -0.16204E+03 11408   0.288E+02
DAV:   4    -0.183187911578E+03   -0.81178E+01   -0.79613E+01 10640   0.545E+01
DAV:   5    -0.183905580346E+03   -0.71767E+00   -0.70207E+00 10840   0.178E+01
DAV:   6    -0.183980463027E+03   -0.74883E-01   -0.72791E-01 10248   0.373E+00    0.393E+01
DAV:   7    -0.135047656697E+03    0.48933E+02   -0.21815E+02 10000   0.256E+02    0.186E+01
DAV:   8    -0.136014039319E+03   -0.96638E+00   -0.15253E+01 11232   0.117E+02    0.112E+01
DAV:   9    -0.136290394406E+03   -0.27636E+00   -0.18110E+00 11248   0.370E+01    0.797E+00
DAV:  10    -0.136261189605E+03    0.29205E-01   -0.25850E+00 10536   0.305E+01    0.319E+00
DAV:  11    -0.136426538072E+03   -0.16535E+00   -0.54057E-01 10352   0.150E+01    0.200E+00
DAV:  12    -0.136443935959E+03   -0.17398E-01   -0.41245E-02 10736   0.318E+00    0.209E+00
DAV:  13    -0.136443017555E+03    0.91840E-03   -0.15796E-02 10864   0.569E+00    0.150E+00
DAV:  14    -0.136476488685E+03   -0.33471E-01   -0.51364E-02  9544   0.380E+00    0.131E+00
DAV:  15    -0.136473804134E+03    0.26846E-02   -0.94472E-03 10752   0.493E+00    0.870E-01
DAV:  16    -0.136473248655E+03    0.55548E-03   -0.45747E-03 10616   0.132E+00    0.501E-01
DAV:  17    -0.136473432405E+03   -0.18375E-03   -0.14749E-04  9112   0.138E-01    0.393E-01
DAV:  18    -0.136473749847E+03   -0.31744E-03   -0.14420E-03 10208   0.616E-01    0.169E-01
DAV:  19    -0.136473769380E+03   -0.19533E-04   -0.41604E-04 11048   0.903E-01    0.149E-01
DAV:  20    -0.136473778072E+03   -0.86916E-05   -0.78979E-05  7936   0.912E-02    0.387E-02
DAV:  21    -0.136473764815E+03    0.13257E-04   -0.34615E-05  7768   0.314E-01    0.278E-02
DAV:  22    -0.136473769898E+03   -0.50834E-05   -0.68405E-06  4328   0.505E-02    0.125E-02
DAV:  23    -0.136473771450E+03   -0.15520E-05   -0.31264E-06  4040   0.714E-02
   1 F= -.13647377E+03 E0= -.13647377E+03  d E =-.714208E-29  mag=     6.0000

EuMnCl4, as DFT relaxed it:
I41/a (origin choice 1); a 6.569, b 6.569, c 14.063, α 90.0, β 90.0, γ 90.0
Eu 4b 0.500 0.500 0.000
Mn 4a 0.000 0.000 0.000
Cl 16f 0.263 0.332 0.165
Eu has 8 Cl at 2.93–3.01 Å; Mn has 4 Cl at 2.37 Å.

The relaxation of EuMnCl4 on the coarser k-mesh, printed by the script:
step   energy/eV  volume/Å³  force/(eV/Å)  pressure/GPa  cycles
   1  -182.44808    307.085        0.0778        -0.541      44
   2  -182.44985    300.983        0.0859         0.256      36
   3  -182.45693    303.475        0.0136         0.122      25

VASP's OSZICAR for EuMnCl4, on the final 4×4×4 k-mesh:
       N       E                     dE             d eps       ncg     rms          rms(c)
DAV:   1     0.189410003853E+04    0.18941E+04   -0.53333E+04  5688   0.175E+03
DAV:   2     0.201923943413E+03   -0.16922E+04   -0.15755E+04  7340   0.645E+02
DAV:   3    -0.177030773433E+03   -0.37895E+03   -0.35667E+03  9384   0.351E+02
DAV:   4    -0.210837284092E+03   -0.33807E+02   -0.32856E+02  9792   0.107E+02
DAV:   5    -0.212552256391E+03   -0.17150E+01   -0.16476E+01 10016   0.269E+01
DAV:   6    -0.212705983646E+03   -0.15373E+00   -0.14953E+00  9952   0.650E+00    0.589E+01
DAV:   7    -0.180418447121E+03    0.32288E+02   -0.36990E+01  9168   0.836E+01    0.332E+01
DAV:   8    -0.182325587684E+03   -0.19071E+01   -0.52702E+00  9808   0.159E+01    0.229E+01
DAV:   9    -0.182346403268E+03   -0.20816E-01   -0.14776E+00  9816   0.719E+00    0.218E+01
DAV:  10    -0.182364014340E+03   -0.17611E-01   -0.16411E+00  8248   0.108E+01    0.124E+01
DAV:  11    -0.182454397676E+03   -0.90383E-01   -0.45501E-01 10304   0.399E+00    0.639E+00
DAV:  12    -0.182421542830E+03    0.32855E-01   -0.52199E-01  9432   0.458E+00    0.127E+00
DAV:  13    -0.182432276744E+03   -0.10734E-01   -0.14606E-01 10104   0.185E+00    0.101E+00
DAV:  14    -0.182439775102E+03   -0.74984E-02   -0.74928E-02 10288   0.982E-01    0.573E-01
DAV:  15    -0.182444757728E+03   -0.49826E-02   -0.52070E-02 10272   0.686E-01    0.508E-01
DAV:  16    -0.182448195977E+03   -0.34382E-02   -0.36573E-02 10176   0.589E-01    0.576E-01
DAV:  17    -0.182450682243E+03   -0.24863E-02   -0.24808E-02 10272   0.431E-01    0.217E-01
DAV:  18    -0.182452523533E+03   -0.18413E-02   -0.18449E-02  9784   0.344E-01    0.112E-01
DAV:  19    -0.182453754125E+03   -0.12306E-02   -0.12471E-02  9368   0.302E-01    0.956E-02
DAV:  20    -0.182454722187E+03   -0.96806E-03   -0.96604E-03 10112   0.229E-01    0.483E-02
DAV:  21    -0.182455449444E+03   -0.72726E-03   -0.72963E-03  8760   0.185E-01    0.463E-02
DAV:  22    -0.182455965776E+03   -0.51633E-03   -0.50809E-03  7568   0.159E-01    0.713E-02
DAV:  23    -0.182456315136E+03   -0.34936E-03   -0.37833E-03  7448   0.154E-01    0.322E-02
DAV:  24    -0.182456591358E+03   -0.27622E-03   -0.28244E-03  6208   0.125E-01    0.325E-02
DAV:  25    -0.182456780078E+03   -0.18872E-03   -0.19693E-03  5696   0.984E-02    0.221E-02
DAV:  26    -0.182456934663E+03   -0.15459E-03   -0.16043E-03  5712   0.977E-02    0.164E-02
DAV:  27    -0.182457040684E+03   -0.10602E-03   -0.11082E-03  5832   0.808E-02    0.813E-03
DAV:  28    -0.182457118502E+03   -0.77818E-04   -0.79705E-04  5344   0.748E-02    0.577E-03
DAV:  29    -0.182457176871E+03   -0.58369E-04   -0.59048E-04  5008   0.620E-02    0.537E-03
DAV:  30    -0.182457221297E+03   -0.44426E-04   -0.44881E-04  4752   0.562E-02    0.457E-03
DAV:  31    -0.182457253627E+03   -0.32330E-04   -0.33069E-04  4616   0.466E-02    0.340E-03
DAV:  32    -0.182457276383E+03   -0.22755E-04   -0.23307E-04  4496   0.426E-02    0.206E-03
DAV:  33    -0.182457293067E+03   -0.16684E-04   -0.16996E-04  4408   0.352E-02    0.223E-03
DAV:  34    -0.182457305706E+03   -0.12639E-04   -0.12912E-04  4272   0.327E-02    0.358E-03
DAV:  35    -0.182457315032E+03   -0.93261E-05   -0.93909E-05  4136   0.266E-02    0.647E-03
DAV:  36    -0.182457322354E+03   -0.73218E-05   -0.69917E-05  4048   0.290E-02    0.100E-02
DAV:  37    -0.182457327961E+03   -0.56071E-05   -0.53259E-05  3920   0.213E-02    0.132E-02
DAV:  38    -0.182457331619E+03   -0.36574E-05   -0.38015E-05  3720   0.224E-02    0.140E-02
DAV:  39    -0.182457334201E+03   -0.25826E-05   -0.29691E-05  3624   0.183E-02
   1 F= -.18245733E+03 E0= -.18245733E+03  d E =-.892642E-40  mag=    24.0000
